# A comparison of methods: TbPrHf2F14

The nominal charges in TbPrHf2F14 are Tb +3, Pr +3, Hf +4 and F -1.

VASP's OUTCAR for polymorph F1, relaxed in r2SCAN+D3(BJ)
  FREE ENERGIE OF THE ION-ELECTRON SYSTEM (eV)
  ---------------------------------------------------
  free  energy   TOTEN  =      -554.79191811 eV
  energy  without entropy=     -554.79191811  energy(sigma->0) =     -554.79191811
 Edisp (eV)   -1.78602
  in kB      -2.97714    -3.08531    -3.07511     0.00402    -0.04224     0.01794
  external pressure =       -3.05 kB  Pullay stress =        0.00 kB
 VOLUME and BASIS-vectors are now :
 -----------------------------------------------------------------------------
  energy-cutoff  :      600.00
  volume of cell :      560.02
      direct lattice vectors                 reciprocal lattice vectors
     5.662988014  0.000266583  0.000649523     0.176585261 -0.000256684 -0.000227535
     0.013264645  9.120179935  0.005892567    -0.000001305  0.109668692 -0.033632765
     0.018808966  3.325970673 10.845222596    -0.000010575 -0.000059571  0.092224786
  length of vectors
     5.662988058  9.120191484 11.343777495     0.176585594  0.114710003  0.092224806

VASP's OUTCAR for polymorph F1, relaxed in r2SCAN+D4
  FREE ENERGIE OF THE ION-ELECTRON SYSTEM (eV)
  ---------------------------------------------------
  free  energy   TOTEN  =      -554.32498114 eV
  energy  without entropy=     -554.32498114  energy(sigma->0) =     -554.32498114
  Edisp (eV):   -1.31357
  in kB      -3.00643    -3.13138    -3.12511    -0.00294    -0.03851     0.02366
  external pressure =       -3.09 kB  Pullay stress =        0.00 kB
 VOLUME and BASIS-vectors are now :
 -----------------------------------------------------------------------------
  energy-cutoff  :      600.00
  volume of cell :      561.93
      direct lattice vectors                 reciprocal lattice vectors
     5.674784700  0.000200308  0.000577956     0.176218171 -0.000254341 -0.000225108
     0.013184325  9.128058758  0.007446260    -0.000000442  0.109579758 -0.033635699
     0.018668601  3.330688044 10.850851789    -0.000009386 -0.000075184  0.092181758
  length of vectors
     5.674784733  9.128071316 11.350542538     0.176218498  0.114625841  0.092181789

VASP's OUTCAR for polymorph F1, relaxed in r2SCAN+rVV10
  FREE ENERGIE OF THE ION-ELECTRON SYSTEM (eV)
  ---------------------------------------------------
  free  energy   TOTEN  =      -542.64951733 eV
  energy  without entropy=     -542.64951733  energy(sigma->0) =     -542.64951733
  in kB      -3.31744    -3.28980    -3.28161     0.00313     0.00414    -0.00056
  external pressure =       -3.30 kB  Pullay stress =        0.00 kB
 VOLUME and BASIS-vectors are now :
 -----------------------------------------------------------------------------
  energy-cutoff  :      600.00
  volume of cell :      554.68
      direct lattice vectors                 reciprocal lattice vectors
     5.627408658  0.000511633  0.000737256     0.177701739 -0.000265264 -0.000230755
     0.013579845  9.096952261  0.000276189    -0.000005594  0.109927954 -0.033589536
     0.019012430  3.310830213 10.835299595    -0.000012091 -0.000002784  0.092291813
  length of vectors
     5.627408729  9.096962401 11.329857700     0.177702087  0.114945257  0.092291814

VASP's OUTCAR for polymorph S19, relaxed in r2SCAN+D3(BJ)
  FREE ENERGIE OF THE ION-ELECTRON SYSTEM (eV)
  ---------------------------------------------------
  free  energy   TOTEN  =      -554.55123164 eV
  energy  without entropy=     -554.55123164  energy(sigma->0) =     -554.55123164
 Edisp (eV)   -1.75002
  in kB      -3.45896    -3.36021    -3.43514     0.00000     0.00000     0.00316
  external pressure =       -3.42 kB  Pullay stress =        0.00 kB
 VOLUME and BASIS-vectors are now :
 -----------------------------------------------------------------------------
  energy-cutoff  :      600.00
  volume of cell :      571.25
      direct lattice vectors                 reciprocal lattice vectors
     0.000000000 -5.725595815  0.000000000     0.000000000 -0.174654312  0.000000000
    -9.230361473  0.000000000  0.011863471    -0.108381226  0.000000000 -0.033539505
     3.346267779  0.000000000-10.813296263    -0.000118907  0.000000000 -0.092515536
  length of vectors
     5.725595815  9.230369096 11.319226304     0.174654312  0.113452142  0.092515612

VASP's OUTCAR for polymorph S19, relaxed in r2SCAN+D4
  FREE ENERGIE OF THE ION-ELECTRON SYSTEM (eV)
  ---------------------------------------------------
  free  energy   TOTEN  =      -554.09531886 eV
  energy  without entropy=     -554.09531886  energy(sigma->0) =     -554.09531886
  Edisp (eV):   -1.28806
  in kB      -3.66865    -3.68040    -3.70785     0.00000     0.00000    -0.08524
  external pressure =       -3.69 kB  Pullay stress =        0.00 kB
 VOLUME and BASIS-vectors are now :
 -----------------------------------------------------------------------------
  energy-cutoff  :      600.00
  volume of cell :      573.33
      direct lattice vectors                 reciprocal lattice vectors
     0.000000000 -5.738198079  0.000000000     0.000000000 -0.174270736  0.000000000
    -9.232920872  0.000000000  0.013668211    -0.108357712  0.000000000 -0.033521446
     3.349301520  0.000000000-10.826580967    -0.000136798  0.000000000 -0.092407583
  length of vectors
     5.738198079  9.232930989 11.332814130     0.174270736  0.113424341  0.092407684

VASP's OUTCAR for polymorph S19, relaxed in r2SCAN+rVV10
  FREE ENERGIE OF THE ION-ELECTRON SYSTEM (eV)
  ---------------------------------------------------
  free  energy   TOTEN  =      -542.37332806 eV
  energy  without entropy=     -542.37332806  energy(sigma->0) =     -542.37332806
  in kB      -2.70591    -2.75528    -2.78793     0.00000     0.00000    -0.00551
  external pressure =       -2.75 kB  Pullay stress =        0.00 kB
 VOLUME and BASIS-vectors are now :
 -----------------------------------------------------------------------------
  energy-cutoff  :      600.00
  volume of cell :      564.38
      direct lattice vectors                 reciprocal lattice vectors
     0.000000000 -5.680708184  0.000000000     0.000000000 -0.176034390  0.000000000
    -9.222872770  0.000000000  0.003327197    -0.108438191 -0.000000000 -0.033553617
     3.333585304 -0.000000000-10.773442345    -0.000033489 -0.000000000 -0.092831205
  length of vectors
     5.680708184  9.222873371 11.277404442     0.176034390  0.113510733  0.092831211

VASP's OUTCAR for polymorph S54, relaxed in r2SCAN+D3(BJ)
  FREE ENERGIE OF THE ION-ELECTRON SYSTEM (eV)
  ---------------------------------------------------
  free  energy   TOTEN  =      -554.43188051 eV
  energy  without entropy=     -554.43188051  energy(sigma->0) =     -554.43188051
 Edisp (eV)   -1.76312
  in kB      -2.71688    -2.78979    -2.79363     0.00000     0.00000     0.00157
  external pressure =       -2.77 kB  Pullay stress =        0.00 kB
 VOLUME and BASIS-vectors are now :
 -----------------------------------------------------------------------------
  energy-cutoff  :      600.00
  volume of cell :      567.21
      direct lattice vectors                 reciprocal lattice vectors
     4.182582192 -4.184067924 -0.001385101     0.119549510 -0.119500928  0.018519795
     4.182582192  4.184067924 -0.001385101     0.119549510  0.119500928  0.018519795
    -2.510622837 -0.000000000 16.206644422     0.000020435  0.000000000  0.061706253
  length of vectors
     5.916115288  5.916115288 16.399955806     0.170045700  0.170045700  0.061706257

VASP's OUTCAR for polymorph S54, relaxed in r2SCAN+D4
  FREE ENERGIE OF THE ION-ELECTRON SYSTEM (eV)
  ---------------------------------------------------
  free  energy   TOTEN  =      -553.97168274 eV
  energy  without entropy=     -553.97168274  energy(sigma->0) =     -553.97168274
  Edisp (eV):   -1.29794
  in kB      -2.76713    -2.83057    -2.83336     0.00000     0.00000    -0.00087
  external pressure =       -2.81 kB  Pullay stress =        0.00 kB
 VOLUME and BASIS-vectors are now :
 -----------------------------------------------------------------------------
  energy-cutoff  :      600.00
  volume of cell :      569.01
      direct lattice vectors                 reciprocal lattice vectors
     4.187952632 -4.189040213 -0.001781797     0.119397959 -0.119359083  0.018518098
     4.187952632  4.189040213 -0.001781797     0.119397959  0.119359083  0.018518098
    -2.515379067 -0.000000000 16.218249058     0.000026235  0.000000000  0.061663006
  length of vectors
     5.923428765  5.923428765 16.412152033     0.169839287  0.169839287  0.061663012

VASP's OUTCAR for polymorph S54, relaxed in r2SCAN+rVV10
  FREE ENERGIE OF THE ION-ELECTRON SYSTEM (eV)
  ---------------------------------------------------
  free  energy   TOTEN  =      -542.26203864 eV
  energy  without entropy=     -542.26203864  energy(sigma->0) =     -542.26203864
  in kB      -2.30876    -2.24622    -2.34674     0.00000     0.00000    -0.02448
  external pressure =       -2.30 kB  Pullay stress =        0.00 kB
 VOLUME and BASIS-vectors are now :
 -----------------------------------------------------------------------------
  energy-cutoff  :      600.00
  volume of cell :      562.01
      direct lattice vectors                 reciprocal lattice vectors
     4.167090723 -4.169910168  0.002741239     0.119975554 -0.119906660  0.018598195
     4.167090723  4.169910168  0.002741239     0.119975554  0.119906660  0.018598195
    -2.506605595  0.000000000 16.169923467    -0.000040678  0.000000000  0.061836906
  length of vectors
     5.895150839  5.895150839 16.363052788     0.170638898  0.170638898  0.061836919

VASP's OUTCAR for polymorph S55, relaxed in r2SCAN+D3(BJ)
  FREE ENERGIE OF THE ION-ELECTRON SYSTEM (eV)
  ---------------------------------------------------
  free  energy   TOTEN  =      -831.68172441 eV
  energy  without entropy=     -831.68172441  energy(sigma->0) =     -831.68172441
 Edisp (eV)   -2.68407
  in kB      -2.83128    -2.89876    -2.87378     0.00914     0.01992     0.02578
  external pressure =       -2.87 kB  Pullay stress =        0.00 kB
 VOLUME and BASIS-vectors are now :
 -----------------------------------------------------------------------------
  energy-cutoff  :      600.00
  volume of cell :      838.21
      direct lattice vectors                 reciprocal lattice vectors
     5.628546134  0.003606706  0.000838265     0.177668052 -0.003299955 -0.001103555
     0.153074288  8.238030901  0.010219529    -0.000073705  0.121423772 -0.027545709
     0.188511566  4.102268140 18.082634243    -0.000008195 -0.000068471  0.055317296
  length of vectors
     5.628547351  8.239459284 18.543079617     0.177702122  0.124509052  0.055317339

VASP's OUTCAR for polymorph S55, relaxed in r2SCAN+D4
  FREE ENERGIE OF THE ION-ELECTRON SYSTEM (eV)
  ---------------------------------------------------
  free  energy   TOTEN  =      -830.97859184 eV
  energy  without entropy=     -830.97859184  energy(sigma->0) =     -830.97859184
  Edisp (eV):   -1.97357
  in kB      -2.85075    -2.89344    -2.89533     0.01521     0.02176     0.04199
  external pressure =       -2.88 kB  Pullay stress =        0.00 kB
 VOLUME and BASIS-vectors are now :
 -----------------------------------------------------------------------------
  energy-cutoff  :      600.00
  volume of cell :      840.81
      direct lattice vectors                 reciprocal lattice vectors
     5.638064594  0.004410462  0.001042858     0.177368633 -0.003321903 -0.001108496
     0.154503733  8.245382826  0.012405860    -0.000089809  0.121323151 -0.027563331
     0.190065192  4.110716724 18.093169942    -0.000010162 -0.000082996  0.055288438
  length of vectors
     5.638066415  8.246839592 18.555239565     0.177403201  0.124414839  0.055288501

VASP's OUTCAR for polymorph S55, relaxed in r2SCAN+rVV10
  FREE ENERGIE OF THE ION-ELECTRON SYSTEM (eV)
  ---------------------------------------------------
  free  energy   TOTEN  =      -813.47439053 eV
  energy  without entropy=     -813.47439053  energy(sigma->0) =     -813.47439053
  in kB      -2.64188    -2.52058    -2.66464    -0.00408     0.02324    -0.07661
  external pressure =       -2.61 kB  Pullay stress =        0.00 kB
 VOLUME and BASIS-vectors are now :
 -----------------------------------------------------------------------------
  energy-cutoff  :      600.00
  volume of cell :      830.69
      direct lattice vectors                 reciprocal lattice vectors
     5.599315282  0.007030613  0.002388525     0.178588478  0.003421337  0.001153171
    -0.157325617  8.216930775 -0.014177613    -0.000164702  0.121744667  0.027748758
    -0.037758522 -4.116722027 18.061447268    -0.000023747  0.000095113  0.055388178
  length of vectors
     5.599320206  8.218448985 18.524705217     0.178624969  0.124867068  0.055388265

VASP's OUTCAR for polymorph S52, relaxed in r2SCAN+D3(BJ)
  FREE ENERGIE OF THE ION-ELECTRON SYSTEM (eV)
  ---------------------------------------------------
  free  energy   TOTEN  =      -831.69412577 eV
  energy  without entropy=     -831.69412577  energy(sigma->0) =     -831.69412577
 Edisp (eV)   -2.68328
  in kB      -3.00254    -3.07034    -3.06534     0.02473    -0.01318    -0.03262
  external pressure =       -3.05 kB  Pullay stress =        0.00 kB
 VOLUME and BASIS-vectors are now :
 -----------------------------------------------------------------------------
  energy-cutoff  :      600.00
  volume of cell :      838.50
      direct lattice vectors                 reciprocal lattice vectors
     5.608677073 -0.000770316 -0.001262889     0.178296197  0.002551010  0.003030827
    -0.162492359 11.346738043  0.008619332     0.000014724  0.088122426  0.011638008
    -0.199054850 -1.739851911 13.174325563     0.000017082 -0.000057410  0.075897890
  length of vectors
     5.608677268 11.347904753 13.290205474     0.178340201  0.088887600  0.075897914

VASP's OUTCAR for polymorph S52, relaxed in r2SCAN+D4
  FREE ENERGIE OF THE ION-ELECTRON SYSTEM (eV)
  ---------------------------------------------------
  free  energy   TOTEN  =      -830.99100778 eV
  energy  without entropy=     -830.99100778  energy(sigma->0) =     -830.99100778
  Edisp (eV):   -1.97329
  in kB      -3.01231    -3.07036    -3.07711     0.02341    -0.00056    -0.03362
  external pressure =       -3.05 kB  Pullay stress =        0.00 kB
 VOLUME and BASIS-vectors are now :
 -----------------------------------------------------------------------------
  energy-cutoff  :      600.00
  volume of cell :      840.99
      direct lattice vectors                 reciprocal lattice vectors
     5.617988515 -0.001075274 -0.001784019     0.178001108  0.002558356  0.003044728
    -0.163378342 11.353988779  0.011159636     0.000020542  0.088063658  0.011610687
    -0.200512708 -1.738026975 13.182780175     0.000024071 -0.000074202  0.075847116
  length of vectors
     5.617988901 11.355169670 13.298369684     0.178045528  0.088825764  0.075847156

VASP's OUTCAR for polymorph S52, relaxed in r2SCAN+rVV10
  FREE ENERGIE OF THE ION-ELECTRON SYSTEM (eV)
  ---------------------------------------------------
  free  energy   TOTEN  =      -813.48501308 eV
  energy  without entropy=     -813.48501308  energy(sigma->0) =     -813.48501308
  in kB      -3.60178    -3.47676    -3.30169    -0.08684     0.05817     0.17841
  external pressure =       -3.46 kB  Pullay stress =        0.00 kB
 VOLUME and BASIS-vectors are now :
 -----------------------------------------------------------------------------
  energy-cutoff  :      600.00
  volume of cell :      831.38
      direct lattice vectors                 reciprocal lattice vectors
     5.582360074  0.003022433  0.003853241     0.179132125  0.002632780  0.003120184
    -0.166298514 11.327460512 -0.010674225    -0.000055843  0.088291196  0.011647324
    -0.203537358 -1.734735392 13.148985754    -0.000052539  0.000070902  0.076060034
  length of vectors
     5.582362222 11.328686190 13.264484938     0.179178640  0.089056154  0.076060085

VASP's OUTCAR for polymorph F2, relaxed in r2SCAN+D3(BJ)
  FREE ENERGIE OF THE ION-ELECTRON SYSTEM (eV)
  ---------------------------------------------------
  free  energy   TOTEN  =      -554.84422255 eV
  energy  without entropy=     -554.84422255  energy(sigma->0) =     -554.84422255
 Edisp (eV)   -2.00114
  in kB      -2.92742    -3.03875    -3.11436    -0.00000     0.00000    -0.00448
  external pressure =       -3.03 kB  Pullay stress =        0.00 kB
 VOLUME and BASIS-vectors are now :
 -----------------------------------------------------------------------------
  energy-cutoff  :      600.00
  volume of cell :      499.62
      direct lattice vectors                 reciprocal lattice vectors
    -0.000000000 -5.396851863  0.000000000    -0.052510585 -0.185293209 -0.042333141
    -9.518547629  2.698425932 -0.004145527    -0.105065950  0.000000000  0.018152440
    -1.680480566  2.698425932 -9.726587145     0.000044780 -0.000000000 -0.102818721
  length of vectors
     5.396851863  9.893647894 10.232888885     0.197187803  0.106622535  0.102818731

VASP's OUTCAR for polymorph F2, relaxed in r2SCAN+D4
  FREE ENERGIE OF THE ION-ELECTRON SYSTEM (eV)
  ---------------------------------------------------
  free  energy   TOTEN  =      -554.30973695 eV
  energy  without entropy=     -554.30973695  energy(sigma->0) =     -554.30973695
  Edisp (eV):   -1.46105
  in kB      -2.97319    -3.09035    -3.15480    -0.00000     0.00000    -0.00242
  external pressure =       -3.07 kB  Pullay stress =        0.00 kB
 VOLUME and BASIS-vectors are now :
 -----------------------------------------------------------------------------
  energy-cutoff  :      600.00
  volume of cell :      501.24
      direct lattice vectors                 reciprocal lattice vectors
    -0.000000000 -5.398878186  0.000000000    -0.052437030 -0.185223664 -0.042256224
    -9.530583487  2.699439093 -0.005786333    -0.104936384  0.000000000  0.018141340
    -1.684278387  2.699439093 -9.742504341     0.000062325 -0.000000000 -0.102653788
  length of vectors
     5.398878186  9.905504858 10.248909988     0.197086368  0.106492971  0.102653807

VASP's OUTCAR for polymorph F2, relaxed in r2SCAN+rVV10
  FREE ENERGIE OF THE ION-ELECTRON SYSTEM (eV)
  ---------------------------------------------------
  free  energy   TOTEN  =      -542.93473647 eV
  energy  without entropy=     -542.93473647  energy(sigma->0) =     -542.93473647
  in kB      -3.08038    -3.33343    -3.71478     0.00000     0.00000    -0.13817
  external pressure =       -3.38 kB  Pullay stress =        0.00 kB
 VOLUME and BASIS-vectors are now :
 -----------------------------------------------------------------------------
  energy-cutoff  :      600.00
  volume of cell :      495.14
      direct lattice vectors                 reciprocal lattice vectors
    -0.000000000 -5.393982017  0.000000000    -0.052736149 -0.185391793 -0.042605732
    -9.486174925  2.696991008  0.006204236    -0.105404710  0.000000000  0.018129469
    -1.664193541  2.696991008 -9.675619305    -0.000067588 -0.000000000 -0.103340932
  length of vectors
     5.393982017  9.862115072 10.181400177     0.197399258  0.106952469  0.103340955

VASP's OUTCAR for polymorph S51, relaxed in r2SCAN+D3(BJ)
  FREE ENERGIE OF THE ION-ELECTRON SYSTEM (eV)
  ---------------------------------------------------
  free  energy   TOTEN  =      -554.79546256 eV
  energy  without entropy=     -554.79546256  energy(sigma->0) =     -554.79546256
 Edisp (eV)   -2.15114
  in kB      -3.71302    -3.91918    -3.94697     0.01924    -0.00493    -0.11340
  external pressure =       -3.86 kB  Pullay stress =        0.00 kB
 VOLUME and BASIS-vectors are now :
 -----------------------------------------------------------------------------
  energy-cutoff  :      600.00
  volume of cell :      465.50
      direct lattice vectors                 reciprocal lattice vectors
     4.752284719 -0.004201682 -0.003140996     0.210357446 -0.045935284 -0.040916459
     2.159698476  9.892294914 -0.002363941     0.000076370  0.101067409 -0.019650416
     2.345163982  1.922733211  9.898251662     0.000066771  0.000009561  0.101010266
  length of vectors
     4.752287615 10.125305021 10.352395040     0.219167657  0.102960020  0.101010288

VASP's OUTCAR for polymorph S51, relaxed in r2SCAN+D4
  FREE ENERGIE OF THE ION-ELECTRON SYSTEM (eV)
  ---------------------------------------------------
  free  energy   TOTEN  =      -554.21040475 eV
  energy  without entropy=     -554.21040475  energy(sigma->0) =     -554.21040475
  Edisp (eV):   -1.54565
  in kB      -4.86364    -4.37983    -4.48568     0.01311    -0.17931    -0.19343
  external pressure =       -4.58 kB  Pullay stress =        0.00 kB
 VOLUME and BASIS-vectors are now :
 -----------------------------------------------------------------------------
  energy-cutoff  :      600.00
  volume of cell :      471.93
      direct lattice vectors                 reciprocal lattice vectors
     4.826469247 -0.004662709 -0.009725991     0.207064360 -0.045971855 -0.040703231
     2.192575133  9.886025487 -0.011664045     0.000058172  0.101116848 -0.019608625
     2.367769662  1.915026667  9.882345234     0.000203857  0.000074103  0.101127352
  length of vectors
     4.826481299 10.126254080 10.340909420     0.215976420  0.103000575  0.101127585

VASP's OUTCAR for polymorph S51, relaxed in r2SCAN+rVV10
  FREE ENERGIE OF THE ION-ELECTRON SYSTEM (eV)
  ---------------------------------------------------
  free  energy   TOTEN  =      -543.03382048 eV
  energy  without entropy=     -543.03382048  energy(sigma->0) =     -543.03382048
  in kB      -2.77490    -2.60895    -2.86905     0.14769     0.28890     0.19399
  external pressure =       -2.75 kB  Pullay stress =        0.00 kB
 VOLUME and BASIS-vectors are now :
 -----------------------------------------------------------------------------
  energy-cutoff  :      600.00
  volume of cell :      458.44
      direct lattice vectors                 reciprocal lattice vectors
     4.676705849 -0.026758338  0.037182150     0.213874054 -0.046890656 -0.039824397
     2.189893165  9.884770323  0.121984657     0.000726936  0.101233962 -0.018579156
     2.247645084  1.808400536  9.941541046    -0.000808826 -0.001066786  0.100964943
  length of vectors
     4.676930202 10.125176378 10.351640415     0.222546236  0.102927297  0.100973818

VASP's OUTCAR for polymorph S42, relaxed in r2SCAN+D3(BJ)
  FREE ENERGIE OF THE ION-ELECTRON SYSTEM (eV)
  ---------------------------------------------------
  free  energy   TOTEN  =      -554.91879519 eV
  energy  without entropy=     -554.91879519  energy(sigma->0) =     -554.91879519
 Edisp (eV)   -2.13951
  in kB      -3.54407    -3.65277    -3.40991    -0.00000     0.00000     0.05784
  external pressure =       -3.54 kB  Pullay stress =        0.00 kB
 VOLUME and BASIS-vectors are now :
 -----------------------------------------------------------------------------
  energy-cutoff  :      600.00
  volume of cell :      467.94
      direct lattice vectors                 reciprocal lattice vectors
     0.000000000 -4.774647754  0.000000000    -0.050286847 -0.209439534 -0.041833897
    -9.951162162  2.387323877  0.009862141    -0.100473065  0.000000000  0.017869586
    -1.751307246  2.387323877 -9.846853989    -0.000100629 -0.000000000 -0.101537381
  length of vectors
     4.774647754 10.233525342 10.282359935     0.219416864  0.102049787  0.101537431

VASP's OUTCAR for polymorph S42, relaxed in r2SCAN+D4
  FREE ENERGIE OF THE ION-ELECTRON SYSTEM (eV)
  ---------------------------------------------------
  free  energy   TOTEN  =      -554.34044130 eV
  energy  without entropy=     -554.34044130  energy(sigma->0) =     -554.34044130
  Edisp (eV):   -1.54034
  in kB      -3.73590    -4.76036    -3.75577    -0.00000     0.00000     0.12407
  external pressure =       -4.08 kB  Pullay stress =        0.00 kB
 VOLUME and BASIS-vectors are now :
 -----------------------------------------------------------------------------
  energy-cutoff  :      600.00
  volume of cell :      474.22
      direct lattice vectors                 reciprocal lattice vectors
     0.000000000 -4.841957284  0.000000000    -0.050397539 -0.206528051 -0.041844582
    -9.936568224  2.420978642  0.018606489    -0.100605098  0.000000000  0.017766944
    -1.740086961  2.420978642 -9.853220709    -0.000189979 -0.000000000 -0.101456108
  length of vectors
     4.841957284 10.227261210 10.294415892     0.216667295  0.102161881  0.101456285

VASP's OUTCAR for polymorph S42, relaxed in r2SCAN+rVV10
  FREE ENERGIE OF THE ION-ELECTRON SYSTEM (eV)
  ---------------------------------------------------
  free  energy   TOTEN  =      -543.15204616 eV
  energy  without entropy=     -543.15204616  energy(sigma->0) =     -543.15204616
  in kB      -4.19604    -3.49167    -4.34397     0.00000     0.00000    -0.25190
  external pressure =       -4.01 kB  Pullay stress =        0.00 kB
 VOLUME and BASIS-vectors are now :
 -----------------------------------------------------------------------------
  energy-cutoff  :      600.00
  volume of cell :      460.83
      direct lattice vectors                 reciprocal lattice vectors
     0.000000000 -4.698488542  0.000000000    -0.049988421 -0.212834402 -0.042034881
    -9.964423962  2.349244271 -0.045062193    -0.100436286 -0.000000000  0.017525372
    -1.718883867  2.349244271 -9.850764522     0.000459444 -0.000000000 -0.101595133
  length of vectors
     4.698488542 10.237710884 10.271858258     0.222630313  0.101953843  0.101596172

VASP's OUTCAR for polymorph S48, relaxed in r2SCAN+D3(BJ)
  FREE ENERGIE OF THE ION-ELECTRON SYSTEM (eV)
  ---------------------------------------------------
  free  energy   TOTEN  =      -554.93393193 eV
  energy  without entropy=     -554.93393193  energy(sigma->0) =     -554.93393193
 Edisp (eV)   -2.14248
  in kB      -3.63180    -3.53972    -3.47090     0.02417    -0.03876     0.03555
  external pressure =       -3.55 kB  Pullay stress =        0.00 kB
 VOLUME and BASIS-vectors are now :
 -----------------------------------------------------------------------------
  energy-cutoff  :      600.00
  volume of cell :      467.35
      direct lattice vectors                 reciprocal lattice vectors
     4.774871759  0.000387782 -0.002845769     0.209410804 -0.041474198 -0.037370100
     1.960081002  9.902165149 -0.005946336    -0.000019612  0.100980399 -0.019146443
     2.134751030  1.874188582  9.882485269     0.000060290  0.000048817  0.101166840
  length of vectors
     4.774872623 10.094296783 10.282667937     0.216724522  0.102779510  0.101166869

VASP's OUTCAR for polymorph S48, relaxed in r2SCAN+D4
  FREE ENERGIE OF THE ION-ELECTRON SYSTEM (eV)
  ---------------------------------------------------
  free  energy   TOTEN  =      -554.35395864 eV
  energy  without entropy=     -554.35395864  energy(sigma->0) =     -554.35395864
  Edisp (eV):   -1.55245
  in kB      -3.45250    -3.44463    -3.31934     0.07988    -0.02541     0.05226
  external pressure =       -3.41 kB  Pullay stress =        0.00 kB
 VOLUME and BASIS-vectors are now :
 -----------------------------------------------------------------------------
  energy-cutoff  :      600.00
  volume of cell :      469.87
      direct lattice vectors                 reciprocal lattice vectors
     4.799168821  0.000125096 -0.003534311     0.208342994 -0.041468152 -0.037344044
     1.969497157  9.903011152 -0.008800329    -0.000016710  0.100965723 -0.019116692
     2.144090896  1.871686742  9.883528689     0.000074488  0.000075071  0.101148063
  length of vectors
     4.799170124 10.096961244 10.285158063     0.215687247  0.102759551  0.101148118

VASP's OUTCAR for polymorph S48, relaxed in r2SCAN+rVV10
  FREE ENERGIE OF THE ION-ELECTRON SYSTEM (eV)
  ---------------------------------------------------
  free  energy   TOTEN  =      -543.16691908 eV
  energy  without entropy=     -543.16691908  energy(sigma->0) =     -543.16691908
  in kB      -3.76057    -4.07227    -3.84668     0.05649    -0.07360    -0.25249
  external pressure =       -3.89 kB  Pullay stress =        0.00 kB
 VOLUME and BASIS-vectors are now :
 -----------------------------------------------------------------------------
  energy-cutoff  :      600.00
  volume of cell :      460.45
      direct lattice vectors                 reciprocal lattice vectors
     4.701551982 -0.011136338 -0.002228811     0.212578718 -0.041865066 -0.037636007
     1.952654142  9.903959338  0.012296802     0.000230074  0.100948026 -0.019062158
     2.116818403  1.861837471  9.885336443     0.000047643 -0.000135013  0.101175162
  length of vectors
     4.701565699 10.094623321 10.279456966     0.219906490  0.102732287  0.101175264

VASP's OUTCAR for HfF4, relaxed in r2SCAN+D3(BJ)
  FREE ENERGIE OF THE ION-ELECTRON SYSTEM (eV)
  ---------------------------------------------------
  free  energy   TOTEN  =      -649.07857769 eV
  energy  without entropy=     -649.07857769  energy(sigma->0) =     -649.07857769
 Edisp (eV)   -2.26015
  in kB      -4.05581    -4.05581    -4.18163    -0.00001     0.00000     0.00000
  external pressure =       -4.10 kB  Pullay stress =        0.00 kB
 VOLUME and BASIS-vectors are now :
 -----------------------------------------------------------------------------
  energy-cutoff  :      600.00
  volume of cell :      469.33
      direct lattice vectors                 reciprocal lattice vectors
     0.000000000  0.000000000  7.649821216     0.000000000  0.000000000  0.130722009
     7.832754772  0.000000000  0.000000000     0.127669004  0.000000000  0.000000000
     0.000000000  7.832754772  0.000000000     0.000000000  0.127669004  0.000000000
  length of vectors
     7.649821216  7.832754772  7.832754772     0.130722009  0.127669004  0.127669004

VASP's OUTCAR for HfF4, relaxed in r2SCAN+D4
  FREE ENERGIE OF THE ION-ELECTRON SYSTEM (eV)
  ---------------------------------------------------
  free  energy   TOTEN  =      -648.43003596 eV
  energy  without entropy=     -648.43003596  energy(sigma->0) =     -648.43003596
  Edisp (eV):   -1.60738
  in kB      -4.07143    -4.07143    -4.19952    -0.00001     0.00000     0.00000
  external pressure =       -4.11 kB  Pullay stress =        0.00 kB
 VOLUME and BASIS-vectors are now :
 -----------------------------------------------------------------------------
  energy-cutoff  :      600.00
  volume of cell :      470.29
      direct lattice vectors                 reciprocal lattice vectors
     0.000000000  0.000000000  7.654652582     0.000000000  0.000000000  0.130639502
     7.838288746  0.000000000  0.000000000     0.127578867  0.000000000  0.000000000
     0.000000000  7.838288746  0.000000000     0.000000000  0.127578867  0.000000000
  length of vectors
     7.654652582  7.838288746  7.838288746     0.130639502  0.127578867  0.127578867

VASP's OUTCAR for TbHf2F11, relaxed in r2SCAN+D3(BJ)
  FREE ENERGIE OF THE ION-ELECTRON SYSTEM (eV)
  ---------------------------------------------------
  free  energy   TOTEN  =      -441.80531122 eV
  energy  without entropy=     -441.80531122  energy(sigma->0) =     -441.80531122
 Edisp (eV)   -1.40088
  in kB      -3.22941    -3.27893    -3.21236     0.00000     0.00000    -0.00000
  external pressure =       -3.24 kB  Pullay stress =        0.00 kB
 VOLUME and BASIS-vectors are now :
 -----------------------------------------------------------------------------
  energy-cutoff  :      600.00
  volume of cell :      400.93
      direct lattice vectors                 reciprocal lattice vectors
     7.681128408  0.000000000  0.000000000     0.130189205  0.101363298  0.000000000
    -3.840564204  4.932751877  5.290770486    -0.000000000  0.101363298  0.094504194
     3.840564204 -4.932751877  5.290770486    -0.000000000 -0.101363298  0.094504194
  length of vectors
     7.681128408  8.189885642  8.189885642     0.164996204  0.138584129  0.138584129

VASP's OUTCAR for TbHf2F11, relaxed in r2SCAN+D4
  FREE ENERGIE OF THE ION-ELECTRON SYSTEM (eV)
  ---------------------------------------------------
  free  energy   TOTEN  =      -441.42576573 eV
  energy  without entropy=     -441.42576573  energy(sigma->0) =     -441.42576573
  Edisp (eV):   -1.01935
  in kB      -3.22676    -3.28805    -3.20214    -0.00000     0.00000    -0.00000
  external pressure =       -3.24 kB  Pullay stress =        0.00 kB
 VOLUME and BASIS-vectors are now :
 -----------------------------------------------------------------------------
  energy-cutoff  :      600.00
  volume of cell :      401.58
      direct lattice vectors                 reciprocal lattice vectors
     7.683549168  0.000000000  0.000000000     0.130148188  0.101334298  0.000000000
    -3.841774584  4.934163578  5.296207615    -0.000000000  0.101334298  0.094407175
     3.841774584 -4.934163578  5.296207615    -0.000000000 -0.101334298  0.094407175
  length of vectors
     7.683549168  8.194816488  8.194816488     0.164946023  0.138496767  0.138496767

VASP's OUTCAR for TbHf2F11, relaxed in r2SCAN+rVV10
  FREE ENERGIE OF THE ION-ELECTRON SYSTEM (eV)
  ---------------------------------------------------
  free  energy   TOTEN  =      -432.28825711 eV
  energy  without entropy=     -432.28825711  energy(sigma->0) =     -432.28825711
  in kB      -2.86440    -2.96110    -3.10336     0.00000     0.00000    -0.00000
  external pressure =       -2.98 kB  Pullay stress =        0.00 kB
 VOLUME and BASIS-vectors are now :
 -----------------------------------------------------------------------------
  energy-cutoff  :      600.00
  volume of cell :      399.37
      direct lattice vectors                 reciprocal lattice vectors
     7.674333000  0.000000000  0.000000000     0.130304484  0.101448070  0.000000000
    -3.837166500  4.928630000  5.279275000    -0.000000000  0.101448070  0.094709974
     3.837166500 -4.928630000  5.279275000    -0.000000000 -0.101448070  0.094709974
  length of vectors
     7.674333000  8.178385229  8.178385229     0.165139242  0.138786491  0.138786491

VASP's OUTCAR for TbHfF7, relaxed in r2SCAN+D3(BJ)
  FREE ENERGIE OF THE ION-ELECTRON SYSTEM (eV)
  ---------------------------------------------------
  free  energy   TOTEN  =      -279.47996819 eV
  energy  without entropy=     -279.47996819  energy(sigma->0) =     -279.47996819
 Edisp (eV)   -0.88695
  in kB      -4.12597    -4.03535    -3.94968     0.00000     0.00000    -0.04846
  external pressure =       -4.04 kB  Pullay stress =        0.00 kB
 VOLUME and BASIS-vectors are now :
 -----------------------------------------------------------------------------
  energy-cutoff  :      600.00
  volume of cell :      274.00
      direct lattice vectors                 reciprocal lattice vectors
     0.000000000 -5.680307367  0.000000000     0.000000000 -0.176046811  0.000000000
    -6.038327950  0.000000000  0.012266902    -0.165682504 -0.000000000 -0.036300484
     1.751001854 -0.000000000 -7.991914676    -0.000254308 -0.000000000 -0.125182179
  length of vectors
     5.680307367  6.038340410  8.181485664     0.176046811  0.169612550  0.125182437

VASP's OUTCAR for TbHfF7, relaxed in r2SCAN+D4
  FREE ENERGIE OF THE ION-ELECTRON SYSTEM (eV)
  ---------------------------------------------------
  free  energy   TOTEN  =      -279.24714397 eV
  energy  without entropy=     -279.24714397  energy(sigma->0) =     -279.24714397
  Edisp (eV):   -0.64999
  in kB      -3.07058    -2.99351    -2.69348     0.00000     0.00000     0.03425
  external pressure =       -2.92 kB  Pullay stress =        0.00 kB
 VOLUME and BASIS-vectors are now :
 -----------------------------------------------------------------------------
  energy-cutoff  :      600.00
  volume of cell :      275.02
      direct lattice vectors                 reciprocal lattice vectors
     0.000000000 -5.697487515  0.000000000     0.000000000 -0.175515962  0.000000000
    -6.042551073  0.000000000  0.019587531    -0.165611337 -0.000000000 -0.036500978
     1.761908030 -0.000000000 -7.994085665    -0.000405790 -0.000000000 -0.125181916
  length of vectors
     5.697487515  6.042582821  8.185946831     0.175515962  0.169586074  0.125182574

VASP's OUTCAR for TbHfF7, relaxed in r2SCAN+rVV10
  FREE ENERGIE OF THE ION-ELECTRON SYSTEM (eV)
  ---------------------------------------------------
  free  energy   TOTEN  =      -273.39736818 eV
  energy  without entropy=     -273.39736818  energy(sigma->0) =     -273.39736818
  in kB      -3.41987    -3.41702    -3.47379     0.00000     0.00000     0.00240
  external pressure =       -3.44 kB  Pullay stress =        0.00 kB
 VOLUME and BASIS-vectors are now :
 -----------------------------------------------------------------------------
  energy-cutoff  :      600.00
  volume of cell :      270.75
      direct lattice vectors                 reciprocal lattice vectors
     0.000000000 -5.641684579  0.000000000     0.000000000 -0.177252022  0.000000000
    -6.019456839  0.000000000  0.002150669    -0.166140842 -0.000000000 -0.036094422
     1.732185907 -0.000000000 -7.973166123    -0.000044815 -0.000000000 -0.125430426
  length of vectors
     5.641684579  6.019457223  8.159157190     0.177252022  0.170016431  0.125430434

VASP's OUTCAR for PrHfF7, relaxed in r2SCAN+D3(BJ)
  FREE ENERGIE OF THE ION-ELECTRON SYSTEM (eV)
  ---------------------------------------------------
  free  energy   TOTEN  =      -275.10002013 eV
  energy  without entropy=     -275.10002013  energy(sigma->0) =     -275.10002013
 Edisp (eV)   -0.85883
  in kB      -3.56678    -3.33502    -3.49460     0.00000     0.00000     0.00209
  external pressure =       -3.47 kB  Pullay stress =        0.00 kB
 VOLUME and BASIS-vectors are now :
 -----------------------------------------------------------------------------
  energy-cutoff  :      600.00
  volume of cell :      299.05
      direct lattice vectors                 reciprocal lattice vectors
     0.000000000 -5.790588276  0.000000000     0.000000000 -0.172694026  0.000000000
    -6.273932635  0.000000000  0.006331844    -0.159424114 -0.000000000 -0.034136727
     1.762949341 -0.000000000 -8.233262664    -0.000122606 -0.000000000 -0.121484785
  length of vectors
     5.790588276  6.273935830  8.419893376     0.172694026  0.163037922  0.121484847

VASP's OUTCAR for PrHfF7, relaxed in r2SCAN+D4
  FREE ENERGIE OF THE ION-ELECTRON SYSTEM (eV)
  ---------------------------------------------------
  free  energy   TOTEN  =      -274.87894458 eV
  energy  without entropy=     -274.87894458  energy(sigma->0) =     -274.87894458
  Edisp (eV):   -0.63507
  in kB      -3.80633    -3.56138    -3.66027     0.00000     0.00000    -0.02800
  external pressure =       -3.68 kB  Pullay stress =        0.00 kB
 VOLUME and BASIS-vectors are now :
 -----------------------------------------------------------------------------
  energy-cutoff  :      600.00
  volume of cell :      300.06
      direct lattice vectors                 reciprocal lattice vectors
     0.000000000 -5.804455428  0.000000000     0.000000000 -0.172281450  0.000000000
    -6.275432480  0.000000000  0.009048216    -0.159400849  0.000000000 -0.034179706
     1.766920795  0.000000000 -8.240231153    -0.000175031  0.000000000 -0.121393350
  length of vectors
     5.804455428  6.275439003  8.427539294     0.172281450  0.163024179  0.121393476

VASP's OUTCAR for PrHfF7, relaxed in r2SCAN+rVV10
  FREE ENERGIE OF THE ION-ELECTRON SYSTEM (eV)
  ---------------------------------------------------
  free  energy   TOTEN  =      -269.0008325612 eV
  energy  without entropy=     -269.0008325612  energy(sigma->0) =     -269.00083256
  in kB       -3.1565516     -3.0741262     -2.7891650      0.0000000      0.0000000      0.0549814
  external PRESSURE =      -3.0066143 kB  Pullay stress =       0.0000000 kB
 VOLUME and BASIS-vectors are now :
 -----------------------------------------------------------------------------
  energy-cutoff  :      600.00
  volume of cell :      295.96
      direct lattice vectors                 reciprocal lattice vectors
     0.000000000 -5.743612663  0.000000000     0.000000000 -0.174106448  0.000000000
    -6.277410333  0.000000000 -0.019273075    -0.159195251  0.000000000 -0.034560421
     1.780844069  0.000000000 -8.203080661     0.000374028  0.000000000 -0.121824221
  length of vectors
     5.743612663  6.277439919  8.394160942     0.174106448  0.162903501  0.121824796
